# A search for the voltage window for S12: CaTi2V4O15

Its self-consistent runs, the preliminary ones and those for corrections included. Energies and band edges depend on the cutoff and k-points, and different programs and functionals share no zero
| Program | Functional | Cutoff (eV) | Cell | Å³/atom | k-points | Energy (eV) | Pressure (GPa) | Largest force (eV/Å) |
| --- | --- | --- | --- | --- | --- | --- | --- | --- |
| VASP | r2scan+rvv10 (spin) | 500 | Ti4O8 | 10.222 | 16 | −146.40333 |  | 0.0331 |
| VASP | r2scan+rvv10 | 600 | Ti4O8 | 10.145 | 12 | −146.45188 | 0.024 | 0.0082 |
| VASP | r2scan+rvv10 | 600 | Ti4O8 | 10.145 | 39 | −146.45347 | 0.033 | 0.0082 |
| VASP | r2scan+rvv10 (spin) | 500 | V4O10 | 18.057 | 10 | −154.86700 |  | 1.0012 |
| VASP | r2scan+rvv10 | 600 | V4O10 | 12.313 | 6 | −155.91010 | −0.083 | 0.0280 |
| VASP | r2scan+rvv10 | 600 | V4O10 | 12.325 | 8 | −155.91147 | −0.019 | 0.0068 |
| VASP | r2scan+rvv10 | 600 | V4O10 | 12.325 | 33 | −155.91144 | 0.027 | 0.0085 |
| VASP | r2scan+rvv10 (spin) | 500 | Ca1V2O6 | 14.089 | 15 | −103.47917 |  | 0.5809 |
| VASP | r2scan+rvv10 | 600 | Ca1V2O6 | 13.457 | 12 | −103.55639 | −0.012 | 0.0044 |
| VASP | r2scan+rvv10 | 600 | Ca1V2O6 | 13.457 | 57 | −103.55599 | −0.039 | 0.0030 |
| VASP | r2scan+rvv10 (spin) | 500 | Ca4V4O14 | 13.231 | 14 | −257.90522 |  | 0.5147 |
| VASP | r2scan+rvv10 | 600 | Ca4V4O14 | 12.869 | 10 | −258.07545 | −0.146 | 0.0177 |
| VASP | r2scan+rvv10 | 600 | Ca4V4O14 | 12.869 | 42 | −258.07535 | −0.045 | 0.0197 |
| VASP | r2scan+rvv10 (spin) | 500 | Ti4V8O28 | 15.810 | 4 | −457.86078 |  | 0.3765 |
| VASP | r2scan+rvv10 | 600 | Ti4V8O28 | 15.529 | 4 | −458.15090 | 0.030 | 0.0053 |
| VASP | r2scan+rvv10 | 600 | Ti4V8O28 | 15.529 | 6 | −458.16133 | −0.124 | 0.0051 |
| VASP | r2scan+rvv10 (spin) | 500 | Ti2O4 | 10.403 | 15 | −73.14892 |  | 0.0108 |
| VASP | r2scan+rvv10 | 600 | Ti2O4 | 10.331 | 12 | −73.17050 | 0.100 | 0.0048 |
| VASP | r2scan+rvv10 | 600 | Ti2O4 | 10.331 | 42 | −73.17343 | 0.074 | 0.0068 |
| VASP | r2scan+rvv10 (spin) | 500 | Li4V8O20 | 11.828 | 8 | −341.82866 |  | 0.5570 |
| VASP | r2scan+rvv10 (spin) | 600 | Li4V8O20 | 11.570 | 8 | −342.11708 | 0.000 | 0.0110 |
| VASP | r2scan+rvv10 (spin) | 600 | Li4V8O20 | 11.570 | 22 | −342.11892 | −0.019 | 0.0102 |
| VASP | r2scan+rvv10 | 500 | Li4V8O20 | 11.570 | 12 | −340.11830 |  | 0.8256 |
| VASP | r2scan+rvv10 (spin) | 500 | Li4V8O20 | 11.570 | 12 | −341.96164 |  | 0.0318 |
| VASP | r2scan+rvv10 (spin) | 500 | Li4V8O20 | 11.570 | 12 | −341.95677 |  | 0.0555 |
| VASP | r2scan+rvv10 (spin) | 500 | Li4V8O20 | 11.570 | 12 | −341.96852 |  | 0.0308 |
| VASP | r2scan+rvv10 (spin) | 600 | Li4V8O20 | 11.570 | 16 | −342.12522 | −0.081 | 0.0136 |
| VASP | r2scan+rvv10 (spin) | 500 | Ca1O8V3 | 13.158 | 13 | −138.58799 |  | 0.5006 |
| VASP | r2scan+rvv10 (spin) | 600 | Ca1O8V3 | 13.004 | 13 | −138.69033 | 0.096 | 0.0380 |
| VASP | r2scan+rvv10 (spin) | 600 | Ca1O8V3 | 13.004 | 47 | −138.69038 | 0.108 | 0.0343 |
| VASP | r2scan+rvv10 | 500 | Ca1O8V3 | 13.004 | 21 | −138.10165 |  | 0.7882 |
| VASP | r2scan+rvv10 (spin) | 500 | Ca1O8V3 | 13.004 | 21 | −138.62402 |  | 0.0384 |
| VASP | r2scan+rvv10 (spin) | 500 | Ca2O16V6 | 13.004 | 13 | −277.24963 |  | 0.0378 |
| VASP | r2scan+rvv10 (spin) | 500 | Ca1O8V3 | 13.004 | 24 | −138.62522 |  | 0.0339 |
| VASP | r2scan+rvv10 | 600 | Ca1O8V3 | 12.968 | 13 | −138.31168 | −0.040 | 0.0099 |
| VASP | r2scan+rvv10 | 600 | Ca1O8V3 | 12.966 | 18 | −138.31277 | 0.002 | 0.0267 |
| VASP | r2scan+rvv10 (spin) | 600 | Ca1O8V3 | 13.004 | 43 | −138.69052 | 0.102 | 0.0339 |
| VASP | r2scan+rvv10 | 600 | Ca1O8V3 | 12.966 | 82 | −138.31375 | 0.035 | 0.0424 |
| VASP | r2scan+rvv10 (spin) | 500 | Li2V6O16 | 11.198 | 8 | −256.18742 |  | 0.8957 |
| VASP | r2scan+rvv10 | 600 | Li2V6O16 | 11.005 | 6 | −256.37778 | −0.101 | 0.0340 |
| VASP | r2scan+rvv10 | 600 | Li2V6O16 | 11.005 | 28 | −256.37701 | −0.106 | 0.0320 |
| VASP | r2scan+rvv10 (spin) | 500 | V2O4 | 9.779 | 15 | −70.80992 |  | 0.0001 |
| VASP | r2scan+rvv10 (spin) | 600 | V2O4 | 9.656 | 24 | −70.82915 | 0.282 | 0.0129 |
| VASP | r2scan+rvv10 | 500 | V2O4 | 9.656 | 36 | −70.33132 |  | 0.1466 |
| VASP | r2scan+rvv10 (spin) | 500 | V2O4 | 9.656 | 36 | −70.79242 |  | 0.0370 |
| VASP | r2scan+rvv10 (spin) | 500 | V2O4 | 9.656 | 36 | −70.51815 |  | 0.0458 |
| VASP | r2scan+rvv10 (spin) | 500 | V4O8 | 9.656 | 20 | −141.09201 |  | 0.5440 |
| VASP | r2scan+rvv10 (spin) | 500 | V4O8 | 9.656 | 28 | −141.24445 |  | 0.0790 |
| VASP | r2scan+rvv10 (spin) | 500 | V4O8 | 9.656 | 18 | −141.09711 |  | 0.5009 |
| VASP | r2scan+rvv10 (spin) | 500 | V2O4 | 9.656 | 36 | −70.79461 |  | 0.0437 |
| VASP | r2scan+rvv10 (spin) | 600 | V4O8 | 9.644 | 15 | −141.08275 | 0.145 | 0.0163 |
| VASP | r2scan+rvv10 (spin) | 600 | V2O4 | 9.656 | 90 | −70.82967 | 0.245 | 0.0396 |
| VASP | r2scan+rvv10 (spin) | 600 | V4O8 | 9.644 | 50 | −141.08182 | 0.222 | 0.0177 |
| VASP | r2scan+rvv10 (spin) | 600 | V4O8 | 9.704 | 15 | −141.38358 | 0.291 | 0.0305 |
| VASP | r2scan+rvv10 (spin) | 600 | V4O8 | 9.704 | 30 | −141.38592 | 0.296 | 0.0263 |
| VASP | r2scan+rvv10 (spin) | 500 | Li2Ca1V12O32 | 12.755 | 6 | −514.64724 |  | 1.0160 |
| VASP | r2scan+rvv10 | 600 | Li2Ca1V12O32 | 11.758 | 4 | −515.59676 | 0.036 | 0.0140 |
| VASP | r2scan+rvv10 | 600 | Li2Ca1V12O32 | 11.758 | 16 | −515.59409 | −0.036 | 0.0160 |
